# More states and competing phases in DFT: Ca5Mg4H14S2

DFT here is VASP in r²SCAN+rVV10.

H, as DFT relaxed it:
I4/mmm; a 3.337, b 3.337, c 4.481, α 90.0, β 90.0, γ 90.0
H 4e 0.000 0.000 0.917
H–H contacts of 0.74 Å.

The relaxation of H on the coarser k-mesh, printed by the script:
step  energy/eV  volume/Å³  force/(eV/Å)  pressure/GPa  cycles
   1   -6.82535      23.56        0.0418        -0.071       6
   2   -6.82517     23.091        0.0496        -0.036       6
   3   -6.82555     24.623        0.0082        -0.163       8
   4   -6.82559     25.058        0.0033        -0.183      10
   5   -6.82563     25.383        0.0002        -0.197       8
   6   -6.82574     25.602        0.0082        -0.185       7
   7   -6.82579     25.501             0          -0.2       7
   8   -6.82585     25.142        0.0129        -0.216       7
   9   -6.82586     24.956        0.0004         -0.19       6

VASP's OSZICAR for H, on the final 12×12×14 k-mesh:
       N       E                     dE             d eps       ncg     rms          rms(c)
DAV:   1    -0.682567062122E+01   -0.68257E+01   -0.37428E-02 14716   0.824E-01    0.790E-02
DAV:   2    -0.682577607924E+01   -0.10546E-03   -0.33707E-04 18918   0.681E-02    0.543E-02
DAV:   3    -0.682588349948E+01   -0.10742E-03   -0.19390E-04 15118   0.629E-02    0.107E-02
DAV:   4    -0.682587500511E+01    0.84944E-05   -0.16418E-05 15070   0.179E-02    0.649E-03
DAV:   5    -0.682587942151E+01   -0.44164E-05   -0.47685E-06 16522   0.105E-02    0.102E-03
DAV:   6    -0.682587900385E+01    0.41766E-06   -0.10377E-07 16858   0.145E-03
   1 F= -.68258790E+01 E0= -.68258790E+01  d E =-.757493E-16

Ca4Mg3H14, as DFT relaxed it:
P-62m; a 6.181, b 6.181, c 6.845, α 90.0, β 90.0, γ 120.0
Ca 2e 0.000 0.000 0.733
Ca 2d 0.667 0.333 0.500
Mg 3f 0.440 0.440 0.000
H 6i 0.388 0.388 0.724
H 3g 0.737 0.737 0.500
H 3f 0.769 0.769 0.000
H 2c 0.667 0.333 0.000
Ca has 9 H at 2.28–2.45 Å; Mg has 5 H at 1.82–2.03 Å.

The relaxation of Ca4Mg3H14 on the coarser k-mesh, printed by the script:
step   energy/eV  volume/Å³  force/(eV/Å)  pressure/GPa  cycles
   1  -117.44044    231.139        0.0813        -1.035       8
   2  -117.45468    226.547        0.0804        -0.066      10
   3  -117.45928    226.447         0.006        -0.122       9

VASP's OSZICAR for Ca4Mg3H14, on the final 5×5×4 k-mesh:
       N       E                     dE             d eps       ncg     rms          rms(c)
DAV:   1    -0.117543813957E+03   -0.11754E+03   -0.32455E+00  2600   0.114E+01    0.262E+00
DAV:   2    -0.117490411579E+03    0.53402E-01   -0.26232E-01  2792   0.379E+00    0.107E+00
DAV:   3    -0.117462832297E+03    0.27579E-01   -0.50068E-02  2792   0.123E+00    0.105E+00
DAV:   4    -0.117461327165E+03    0.15051E-02   -0.90968E-03  2896   0.523E-01    0.241E-01
DAV:   5    -0.117460123144E+03    0.12040E-02   -0.38453E-03  2752   0.349E-01    0.139E-01
DAV:   6    -0.117460192483E+03   -0.69338E-04   -0.59483E-04  2800   0.168E-01    0.341E-02
DAV:   7    -0.117460201595E+03   -0.91121E-05   -0.27240E-05  2488   0.423E-02    0.752E-02
DAV:   8    -0.117460201122E+03    0.47299E-06   -0.41227E-06  1560   0.188E-02
   1 F= -.11746020E+03 E0= -.11746020E+03  d E =-.122319E-33

CaMgH4, as DFT relaxed it:
Cmc21; a 3.733, b 13.396, c 5.300, α 90.0, β 90.0, γ 90.0
Ca 4a 0.500 0.664 0.767
Mg 4a 0.500 0.916 0.712
H 4a 0.500 0.831 0.998
H 4a 0.500 0.796 0.505
H 4a 0.500 0.587 0.169
H 4a 0.000 0.546 0.850
Ca has 9 H at 2.25–2.55 Å; Mg has 6 H at 1.88–1.99 Å.

The relaxation of CaMgH4 on the coarser k-mesh, printed by the script:
step  energy/eV  volume/Å³  force/(eV/Å)  pressure/GPa  cycles
   1  -64.40914     134.44        0.0841         -0.64       9
   2  -64.41216    131.768        0.0814         0.168       9
   3  -64.41689    132.525        0.0132        -0.115       8

VASP's OSZICAR for CaMgH4, on the final 7×5×4 k-mesh:
       N       E                     dE             d eps       ncg     rms          rms(c)
DAV:   1    -0.644805688924E+02   -0.64481E+02   -0.16103E+00  4948   0.109E+01    0.228E+00
DAV:   2    -0.644381264314E+02    0.42442E-01   -0.15101E-01  5224   0.316E+00    0.820E-01
DAV:   3    -0.644173273296E+02    0.20799E-01   -0.31280E-02  5304   0.134E+00    0.656E-01
DAV:   4    -0.644170669710E+02    0.26036E-03   -0.57169E-03  4632   0.506E-01    0.152E-01
DAV:   5    -0.644165959525E+02    0.47102E-03   -0.12541E-03  5336   0.289E-01    0.120E-01
DAV:   6    -0.644166244223E+02   -0.28470E-04   -0.20620E-04  4264   0.100E-01    0.403E-02
DAV:   7    -0.644166397938E+02   -0.15371E-04   -0.32115E-05  5320   0.608E-02    0.100E-01
DAV:   8    -0.644166330948E+02    0.66990E-05   -0.41660E-06  3864   0.221E-02    0.168E-02
DAV:   9    -0.644166330087E+02    0.86030E-07   -0.15334E-06  2160   0.128E-02
   1 F= -.64416633E+02 E0= -.64416633E+02  d E =-.351510E-29

CaMg2H6, as DFT relaxed it:
P-31m; a 5.063, b 5.063, c 4.749, α 90.0, β 90.0, γ 120.0
Ca 1a 0.000 0.000 0.000
Mg 2d 0.333 0.667 0.500
H 6k 0.000 0.639 0.722
Ca has 6 H at 2.26 Å; Mg has 6 H at 1.93 Å.

The relaxation of CaMg2H6 on the coarser k-mesh, printed by the script:
step  energy/eV  volume/Å³  force/(eV/Å)  pressure/GPa  cycles
   1  -43.68862    108.003        0.0428        -1.076       6
   2  -43.69643    105.857        0.0437        -0.258       9
   3  -43.69772    105.421         0.004        -0.078       9

VASP's OSZICAR for CaMg2H6, on the final 5×5×5 k-mesh:
       N       E                     dE             d eps       ncg     rms          rms(c)
DAV:   1    -0.437014450056E+02   -0.43701E+02   -0.71762E-01  1200   0.519E+00    0.726E-01
DAV:   2    -0.436994688126E+02    0.19762E-02   -0.29117E-02  1384   0.137E+00    0.641E-01
DAV:   3    -0.436978814269E+02    0.15874E-02   -0.78526E-03  1384   0.599E-01    0.878E-02
DAV:   4    -0.436979581859E+02   -0.76759E-04   -0.79936E-04  1392   0.203E-01    0.101E-01
DAV:   5    -0.436979768327E+02   -0.18647E-04   -0.96699E-05  1464   0.692E-02    0.234E-02
DAV:   6    -0.436979783575E+02   -0.15248E-05   -0.29043E-06  1176   0.180E-02
   1 F= -.43697978E+02 E0= -.43697978E+02  d E =-.248810E-42
